# Thermal expansion and heat capacity: MnAsTe4F, polymorph S7

The nominal charges in MnAsTe4F are Mn +4, As +5, Te -2 and F -1.

Thermal expansion and heat capacity of polymorph S7, from harmonic phonons in the learned potential
| At 300 K | Value | Error bar | The bar covers |
| --- | --- | --- | --- |
| Volume expansion, first order (10⁻⁶/K) | 38.4 | ±12.8 | supercell, mesh and strain |
| Grüneisen parameter, αBV/Cv | 0.63 | ±0.23 | supercell, mesh and strain |
| Cp (J/(K mol of atoms)) | 24.21 | ±0.24 | supercell, mesh and strain; the expansion's bar |
| Vibrational entropy (J/(K mol of atoms)) | 41.87 | ±0.21 | supercell, mesh and strain |
| Static bulk modulus (GPa) | 24.0 | ±0.6 | supercell, mesh and strain |
| Cp (J/(g K)) | 0.257 | ±0.003 | supercell, mesh and strain; the expansion's bar |
| Debye temperature of the hot limit, from the mean square frequency (K) | 299 | not calculated | nothing |

Linear expansion of S7 at 300 K, to first order (10⁻⁶/K)
| Run | Along a | Along b | Along c | Least principal value | Middle | Greatest |
| --- | --- | --- | --- | --- | --- | --- |
| Main | 10.9 | 8.0 | 27.7 | −13.9 | 10.9 | 41.4 |
| Repeated with other settings | 8.5 | 20.8 | 19.7 | 8.5 | 17.9 | 24.8 |

Against temperature
| T (K) | Volume expansion, first order (10⁻⁶/K) | Volume expansion, quasi-harmonic over volume (10⁻⁶/K) | Cp, first order (J/(g K)) | Bulk modulus, quasi-harmonic over volume (GPa) |
| --- | --- | --- | --- | --- |
| 100 | 33.7 | none | 0.196 | none |
| 200 | 37.3 | none | 0.243 | none |
| 300 | 38.4 | none | 0.257 | none |
| 400 | 38.8 | none | 0.264 | none |
| 600 | 39.1 | none | 0.271 | none |

Sources of the error bar on the first-order volume expansion of S7, added in quadrature
| Source | Arithmetic | Change (10⁻⁶/K) |
| --- | --- | --- |
| supercell, mesh and strain | 51.21 − 38.37 | 12.84 |

Limits and warnings
No bar covers anharmonicity beyond the quasi-harmonic level or the functional's error. Over all directions, the two runs' linear expansions of S7 differ by up to 38.7 × 10⁻⁶/K, or 70% of the range of the main run's principal values, so the anisotropy isn't resolved.
For S7 the route over volume gave too little to compare with, so the expansion's bar lacks the two theories' difference, which may be its largest part.
With the force constants interpolated between the supercell's own wave vectors, S7 has imaginary modes down to 0.20i THz, which are left out of any sum that meets them. At q = (0, 1/8, 3/8) in the conventional cell's reciprocal axes, interpolation gives 0.20i THz, and a supercell that holds that wave vector gives 0.39 THz. So that mode is an artefact of the interpolation.
The potential has no spins, so magnetic order, its heat capacity and its coupling to the lattice are left out.
In S7 48% of the rms force at 600 K isn't harmonic, so its values at that temperature and above are rough.
No separate long-range electric term is added to the phonons, so the splitting of longitudinal from transverse optical modes is missing at Γ and rough near it.
Values above room temperature assume that the phase survives.

Wall time and hardware
The relaxation and the phonons at rest, under strain and at each volume, with their tests, in the learned potential, for S7 (14 atoms in the cell): 6 s on one H100 and 20 CPU cores, both shared with up to five other calculations.


